# Inelastic neutron scattering: Rb9Ca5Sn4H27, polymorph S7

The nominal charges in Rb9Ca5Sn4H27 are Rb +1, Ca +2, Sn +2 and H -1.

Inelastic neutron scattering of polymorph S7: peaks of a powder's coherent one-phonon spectrum at 20 K, from the learned potential's phonons, averaged over Q from 2 to 10 1/Å
A peak is a bin, 1.29 meV wide, that stands over three combined standard errors above the dip between it and any higher one. The search starts after the first bin that lies wholly above 0.1 THz, and at most the ten highest are listed.
| Energy (meV) | THz | S (fm² per meV and atom) | Standard error of S over ten batches of directions |
| --- | --- | --- | --- |
| 3.2 | 0.78 | 0.2419 | ±0.0033 |
| 18.8 | 4.54 | 0.0475 | ±0.0004 |
| 21.4 | 5.16 | 0.0338 | ±0.0003 |
| 29.1 | 7.04 | 0.0385 | ±0.0007 |
| 34.3 | 8.29 | 0.0311 | ±0.0003 |
| 51.1 | 12.36 | 0.0389 | ±0.0005 |
| 55.0 | 13.30 | 0.0451 | ±0.0006 |
| 65.4 | 15.80 | 0.0296 | ±0.0006 |
| 71.8 | 17.37 | 0.0288 | ±0.0007 |
| 74.4 | 17.99 | 0.0339 | ±0.0006 |

Limits and warnings
The bars cover the sampling alone. Incoherent scattering, absorption, scattering by several phonons and the modes' widths are left out, as is which Q and E an instrument can reach.
In S7 87% of the rms force at 100 K isn't harmonic, so its values at that temperature and above are rough.
No separate long-range electric term is added to the phonons, so the splitting of longitudinal from transverse optical modes is missing at Γ and rough near it.
Ordinary hydrogen scatters mostly incoherently, so a measured spectrum would follow its own motion instead.

Wall time and hardware
The phonons, the pair distributions and the neutron spectra together, in the learned potential, for S7 (45 atoms in the cell): 23 s on one H100 and 20 CPU cores, both shared with up to five other calculations.
